# A search for the first reaction for F1-1: K7Na7Tl7Ag7Hg8O18

Its self-consistent runs, the preliminary ones and those for corrections included. Energies and band edges depend on the program, functional, cutoff and k-points. VASP's pressures are less well converged than its energies
| Program | Functional | Cutoff (eV) | Cell | Å³/atom | k-points | Energy (eV) | Pressure (GPa) | Largest force (eV/Å) |
| --- | --- | --- | --- | --- | --- | --- | --- | --- |
| VASP | r2scan+rvv10 (spin) | 500 | Ag6Hg2 | 18.303 | 9 | −209.60367 |  | 0.0257 |
| VASP | r2scan+rvv10 | 600 | Ag6Hg2 | 17.900 | 12 | −210.14718 | 0.044 | 0.0015 |
| VASP | r2scan+rvv10 (spin) | 500 | Ag6Hg2 | 17.900 | 24 | −209.84891 |  | 0.0394 |
| VASP | r2scan+rvv10 | 500 | Ag6Hg2 | 17.900 | 24 | −209.84891 |  | 0.0335 |
| VASP | r2scan+rvv10 | 600 | Ag6Hg2 | 17.900 | 40 | −209.99710 | 0.099 | 0.0469 |
| VASP | r2scan+rvv10 (spin) | 500 | Tl1Hg15 | 27.606 | 6 | −782.81594 |  | 0.0606 |
| VASP | r2scan+rvv10 | 600 | Tl1Hg15 | 25.848 | 8 | −783.14044 | 0.001 | 0.0150 |
| VASP | r2scan+rvv10 (spin) | 500 | Tl1Hg15 | 25.848 | 10 | −783.08924 |  | 0.0207 |
| VASP | r2scan+rvv10 | 500 | Tl1Hg15 | 25.848 | 10 | −783.08923 |  | 0.0210 |
| VASP | r2scan+rvv10 | 600 | Tl1Hg15 | 25.848 | 21 | −783.16086 | −0.036 | 0.0274 |
| VASP | r2scan+rvv10 (spin) | 500 | K2Hg1O2 | 21.337 | 12 | −82.66192 |  | 0.1277 |
| VASP | r2scan+rvv10 | 600 | K2Hg1O2 | 20.625 | 8 | −82.68436 | 0.037 | 0.0053 |
| VASP | r2scan+rvv10 | 600 | K2Hg1O2 | 20.625 | 30 | −82.68545 | 0.046 | 0.0043 |
| VASP | r2scan+rvv10 (spin) | 500 | Na2Hg1O2 | 15.313 | 12 | −73.00563 |  | 0.1252 |
| VASP | r2scan+rvv10 | 600 | Na2Hg1O2 | 14.838 | 12 | −73.02778 | 0.031 | 0.0040 |
| VASP | r2scan+rvv10 | 600 | Na2Hg1O2 | 14.838 | 30 | −73.02531 | 0.195 | 0.0039 |
| VASP | r2scan+rvv10 (spin) | 500 | K2Tl2O2 | 23.227 | 13 | −139.82937 |  | 0.0550 |
| VASP | r2scan+rvv10 | 600 | K2Tl2O2 | 22.720 | 9 | −139.84174 | 0.015 | 0.0105 |
| VASP | r2scan+rvv10 | 600 | K2Tl2O2 | 22.720 | 50 | −139.83943 | 0.024 | 0.0108 |
| VASP | r2scan+rvv10 (spin) | 500 | Na1Tl1O2 | 13.390 | 16 | −72.49632 |  | 0.0264 |
| VASP | r2scan+rvv10 | 600 | Na1Tl1O2 | 13.206 | 10 | −72.49499 | 0.092 | 0.0036 |
| VASP | r2scan+rvv10 | 600 | Na1Tl1O2 | 13.206 | 48 | −72.49741 | 0.094 | 0.0054 |
| VASP | r2scan+rvv10 (spin) | 500 | O8 | 12.975 | 12 | −45.84282 |  | 0.6843 |
| VASP | r2scan+rvv10 (spin) | 600 | O8 | 16.454 | 12 | −46.56325 | 0.070 | 0.0352 |
| VASP | r2scan+rvv10 (spin) | 600 | O8 | 16.393 | 9 | −46.56359 | 0.007 | 0.0042 |
| VASP | r2scan+rvv10 | 500 | O8 | 16.393 | 9 | −40.87265 |  | 0.2181 |
| VASP | r2scan+rvv10 (spin) | 500 | O8 | 16.393 | 9 | −46.54343 |  | 0.1065 |
| VASP | r2scan+rvv10 (spin) | 500 | O8 | 16.393 | 9 | −46.54144 |  | 0.0978 |
| VASP | r2scan+rvv10 (spin) | 500 | O16 | 16.393 | 9 | −93.06972 |  | 0.0945 |
| VASP | r2scan+rvv10 (spin) | 500 | O16 | 16.393 | 10 | −93.08538 |  | 0.0902 |
| VASP | r2scan+rvv10 (spin) | 600 | O8 | 16.393 | 26 | −46.56325 | −0.108 | 0.0045 |
| VASP | r2scan+rvv10 (spin) | 500 | O8 | 12.975 | 24 | −45.84319 |  | 0.6848 |
| VASP | r2scan+rvv10 (spin) | 500 | O8 | 12.975 | 24 | −46.15198 |  | 0.6853 |
| VASP | r2scan+rvv10 (spin) | 500 | O16 | 12.975 | 22 | −92.15458 |  | 0.7489 |
| VASP | r2scan+rvv10 (spin) | 500 | Ti12O22 | 11.303 | 9 | −418.85094 |  | 0.6319 |
| VASP | r2scan+rvv10 (spin) | 600 | Ti12O22 | 11.242 | 9 | −419.09892 | 0.030 | 0.0297 |
| VASP | r2scan+rvv10 | 500 | Ti12O22 | 11.242 | 14 | −418.87464 |  | 0.2488 |
| VASP | r2scan+rvv10 (spin) | 500 | Ti12O22 | 11.242 | 14 | −418.97996 |  | 0.0702 |
| VASP | r2scan+rvv10 (spin) | 500 | Ti12O22 | 11.242 | 14 | −418.98081 |  | 0.0982 |
| VASP | r2scan+rvv10 (spin) | 500 | Ti12O22 | 11.242 | 14 | −418.98082 |  | 0.0890 |
| VASP | r2scan+rvv10 (spin) | 500 | Ti12O22 | 11.242 | 14 | −418.98077 |  | 0.0833 |
| VASP | r2scan+rvv10 (spin) | 500 | Ti12O22 | 11.242 | 14 | −418.97996 |  | 0.0703 |
| VASP | r2scan+rvv10 (spin) | 500 | Ti12O22 | 11.242 | 14 | −418.97996 |  | 0.0708 |
| VASP | r2scan+rvv10 (spin) | 500 | Ti12O22 | 11.242 | 14 | −418.97996 |  | 0.0713 |
| VASP | r2scan+rvv10 (spin) | 600 | Ti12O22 | 11.242 | 48 | −419.09692 | 0.036 | 0.0789 |
| VASP | r2scan+rvv10 (spin) | 500 | Ti4O8 | 10.222 | 16 | −146.40333 |  | 0.0331 |
| VASP | r2scan+rvv10 | 600 | Ti4O8 | 10.145 | 12 | −146.45188 | 0.024 | 0.0081 |
| VASP | r2scan+rvv10 | 600 | Ti4O8 | 10.145 | 39 | −146.45347 | 0.033 | 0.0082 |
| VASP | r2scan+rvv10 (spin) | 500 | Ti8O16 | 10.725 | 8 | −292.72990 |  | 0.1149 |
| VASP | r2scan+rvv10 | 600 | Ti8O16 | 10.644 | 8 | −292.81670 | 0.090 | 0.0225 |
| VASP | r2scan+rvv10 | 600 | Ti8O16 | 10.644 | 24 | −292.81963 | 0.083 | 0.0199 |
| VASP | r2scan+rvv10 (spin) | 500 | Ti2O4 | 10.403 | 15 | −73.14892 |  | 0.0108 |
| VASP | r2scan+rvv10 | 600 | Ti2O4 | 10.331 | 12 | −73.17050 | 0.100 | 0.0048 |
| VASP | r2scan+rvv10 | 600 | Ti2O4 | 10.331 | 42 | −73.17343 | 0.074 | 0.0068 |
| VASP | r2scan+rvv10 (spin) | 500 | K1Tl1O2 | 15.707 | 12 | −77.26688 |  | 0.0222 |
| VASP | r2scan+rvv10 | 600 | K1Tl1O2 | 15.487 | 8 | −77.26714 | 0.047 | 0.0020 |
| VASP | r2scan+rvv10 | 600 | K1Tl1O2 | 15.487 | 49 | −77.26908 | 0.058 | 0.0032 |
| VASP | r2scan+rvv10 (spin) | 500 | K12Na4Ti4O16 | 17.543 | 6 | −347.05222 |  | 0.0581 |
| VASP | r2scan+rvv10 | 600 | K12Na4Ti4O16 | 17.058 | 4 | −347.18840 | 0.052 | 0.0177 |
| VASP | r2scan+rvv10 | 600 | K12Na4Ti4O16 | 17.058 | 14 | −347.18834 | 0.096 | 0.0167 |
| VASP | r2scan+rvv10 (spin) | 500 | K2Na2Ti2O6 | 14.271 | 14 | −120.00261 |  | 0.0559 |
| VASP | r2scan+rvv10 | 600 | K2Na2Ti2O6 | 13.961 | 10 | −120.03986 | 0.042 | 0.0071 |
| VASP | r2scan+rvv10 | 600 | K2Na2Ti2O6 | 13.961 | 44 | −120.03981 | 0.147 | 0.0073 |
| VASP | r2scan+rvv10 (spin) | 500 | Ag8Hg3 | 18.449 | 12 | −296.10036 |  | 0.0938 |
| VASP | r2scan+rvv10 | 600 | Ag8Hg3 | 17.993 | 18 | −296.23884 | −0.061 | 0.0086 |
| VASP | r2scan+rvv10 (spin) | 500 | Ag8Hg3 | 17.993 | 41 | −295.89244 |  | 0.0794 |
| VASP | r2scan+rvv10 | 500 | Ag8Hg3 | 17.993 | 41 | −295.89244 |  | 0.0801 |
| VASP | r2scan+rvv10 | 600 | Ag8Hg3 | 17.993 | 69 | −296.16126 | 0.292 | 0.0738 |
| VASP | r2scan+rvv10 | 600 | Ag8Hg3 | 18.044 | 69 | −296.21782 | −0.018 | 0.0025 |
| VASP | r2scan+rvv10 (spin) | 500 | K4Na12Ti4O16 | 15.616 | 7 | −308.13334 |  | 0.0835 |
| VASP | r2scan+rvv10 | 600 | K4Na12Ti4O16 | 15.321 | 6 | −308.22987 | 0.046 | 0.0248 |
| VASP | r2scan+rvv10 | 600 | K4Na12Ti4O16 | 15.321 | 22 | −308.22948 | 0.162 | 0.0250 |
| VASP | r2scan+rvv10 (spin) | 500 | Ag4Hg1 | 18.189 | 11 | −123.69306 |  | 0.0920 |
| VASP | r2scan+rvv10 | 600 | Ag4Hg1 | 17.770 | 18 | −123.72360 | 0.009 | 0.0055 |
| VASP | r2scan+rvv10 (spin) | 500 | Ag4Hg1 | 17.770 | 42 | −123.62653 |  | 0.0154 |
| VASP | r2scan+rvv10 | 500 | Ag4Hg1 | 17.770 | 42 | −123.62653 |  | 0.0163 |
| VASP | r2scan+rvv10 | 600 | Ag4Hg1 | 17.770 | 75 | −123.74659 | −0.081 | 0.0126 |
